# Local structure and the atoms' vibrations: Yb2Os3S8O24, polymorph S3

The nominal charges in Yb2Os3S8O24 are Yb +2, Os +4, S +4 and O -2.

Local structure and the atoms' vibrations of polymorph S3: near contacts, from the learned potential's harmonic phonons
| Pair | Contacts in the primitive cell | Mean length (Å) | Static variance (Å²) | Thermal σ² at 20 K (Å²) | At 300 K | Range of lengths (Å) | Range of σ² at 300 K |
| --- | --- | --- | --- | --- | --- | --- | --- |
| S–O | 24 | 1.472 | 0.0001 | 0.0014 | 0.0015 | 1.447 to 1.498 | 0.0014 to 0.0016 |
| Yb–O | 13 | 2.264 | 0.0100 | 0.0030 | 0.0064 | 2.142 to 2.491 | 0.0033 to 0.0138 |
| Os–O | 12 | 2.073 | 0.0004 | 0.0021 | 0.0030 | 2.034 to 2.106 | 0.0027 to 0.0033 |
| Os–S | 6 | 2.323 | 0.0031 | 0.0020 | 0.0039 | 2.241 to 2.385 | 0.0024 to 0.0048 |

The atoms' vibrations in S3, where β is the reduced partition function ratio for a nominal isotope one unit heavier than the element's mean mass
| Element | Kinetic energy at 300 K (meV) | Mean force constant (N/m) | 1000 ln β per mass unit at 300 K | At 600 K |
| --- | --- | --- | --- | --- |
| O | 62.68 | 390 | 54.39 | 16.15 |
| S | 67.64 | 979 | 33.77 | 10.27 |
| Yb | 40.56 | 256 | 0.40 | 0.10 |
| Os | 41.31 | 401 | 0.51 | 0.13 |

Limits and warnings
The motion is harmonic, so the peaks are symmetric. These values have no error bar of their own.
With the force constants interpolated between the supercell's own wave vectors, S3 has imaginary modes down to 0.78i THz, which are left out of any sum that meets them. At q = (1/2, 0, 1/2) in the conventional cell's reciprocal axes, interpolation gives 0.78i THz, and a supercell that holds that wave vector gives 0.78i THz. So the structure may distort when cold, and values that hang on the lowest modes are unsure.
The potential has no spins, so magnetic order, its heat capacity and its coupling to the lattice are left out.
For Yb in S3 67% of the rms force isn't harmonic at 600 K, so that element's motion is rough from there.
No separate long-range electric term is added to the phonons, so the splitting of longitudinal from transverse optical modes is missing at Γ and rough near it.

Wall time and hardware
The phonons, the pair distributions and the neutron spectra together, in the learned potential, for S3 (37 atoms in the cell): 55 s on one H100 and 20 CPU cores, both shared with up to five other calculations.
